# Phonons of Na2TiF6 in DFT: Na2Li2TiSiF12

Calculated with VASP (r²SCAN+rVV10) and phonopy.

## The displacements

| Run | Atom | Displacement (Å) | Energy above the undisplaced cell (meV) | Restoring force over displacement (eV/Å²) | Electronic steps |
| --- | --- | --- | --- | --- | --- |
| 1 | F 1 | −0.0175 0.0000 −0.0097 | 7.30 | 14.657 | 9 |
| 2 | F 1 | 0.0088 0.0152 −0.0097 | 5.87 | 5.426 | 9 |
| 3 | F 1 | 0.0088 −0.0152 −0.0097 | 5.35 | 3.452 | 9 |
| 4 | F 4 | −0.0175 0.0000 −0.0097 | 5.61 | 3.730 | 9 |
| 5 | F 4 | 0.0088 0.0152 −0.0097 | 7.26 | 14.226 | 11 |
| 6 | F 4 | 0.0088 −0.0152 −0.0097 | 5.74 | 6.532 | 9 |
| 7 | F 7 | −0.0175 0.0000 −0.0097 | 5.99 | 5.651 | 11 |
| 8 | F 7 | 0.0088 0.0152 −0.0097 | 5.44 | 4.510 | 9 |
| 9 | F 7 | 0.0088 −0.0152 −0.0097 | 7.17 | 13.657 | 9 |
| 10 | F 10 | −0.0175 0.0000 −0.0097 | 6.04 | 6.247 | 11 |
| 11 | F 10 | 0.0088 0.0152 −0.0097 | 7.61 | 13.885 | 11 |
| 12 | F 10 | 0.0088 −0.0152 −0.0097 | 5.33 | 4.519 | 9 |
| 13 | F 16 | −0.0175 0.0000 −0.0097 | 5.69 | 5.826 | 9 |
| 14 | F 16 | 0.0088 0.0152 −0.0097 | 8.14 | 15.674 | 11 |
| 15 | F 16 | 0.0088 −0.0152 −0.0097 | 5.42 | 4.020 | 9 |
| 16 | F 34 | −0.0175 0.0000 −0.0097 | 5.29 | 3.956 | 11 |
| 17 | F 34 | 0.0088 0.0152 −0.0097 | 5.73 | 5.440 | 11 |
| 18 | F 34 | 0.0088 −0.0152 −0.0097 | 7.99 | 15.659 | 9 |
| 19 | Na 55 | −0.0175 0.0000 −0.0097 | 5.38 | 3.718 | 12 |
| 20 | Na 55 | 0.0088 0.0152 −0.0097 | 5.34 | 4.086 | 11 |
| 21 | Na 55 | 0.0088 −0.0152 −0.0097 | 5.26 | 3.335 | 9 |
| 22 | Na 61 | −0.0175 0.0000 −0.0097 | 5.66 | 3.900 | 9 |
| 23 | Na 61 | 0.0088 0.0152 −0.0097 | 5.53 | 3.668 | 11 |
| 24 | Na 61 | 0.0088 −0.0152 −0.0097 | 5.58 | 5.114 | 9 |
| 25 | Ti 73 | −0.0175 0.0000 −0.0097 | 11.04 | 32.084 | 11 |
| 26 | Ti 76 | −0.0175 0.0000 −0.0097 | 11.11 | 32.141 | 11 |
| 27 | Ti 79 | −0.0175 0.0000 −0.0097 | 11.23 | 32.894 | 11 |
| 28 | F 1 | 0.0175 0.0000 0.0097 | 8.07 | 15.729 | 11 |
| 29 | F 1 | −0.0088 −0.0152 0.0097 | 5.64 | 5.684 | 11 |
| 30 | F 1 | −0.0088 0.0152 0.0097 | 5.33 | 3.449 | 11 |
| 31 | F 4 | 0.0175 0.0000 0.0097 | 5.17 | 3.722 | 9 |
| 32 | F 4 | −0.0088 −0.0152 0.0097 | 7.98 | 15.547 | 9 |
| 33 | F 4 | −0.0088 0.0152 0.0097 | 6.14 | 6.440 | 11 |
| 34 | F 7 | 0.0175 0.0000 0.0097 | 5.60 | 5.841 | 9 |
| 35 | F 7 | −0.0088 −0.0152 0.0097 | 5.66 | 4.545 | 11 |
| 36 | F 7 | −0.0088 0.0152 0.0097 | 7.74 | 14.459 | 11 |
| 37 | F 10 | 0.0175 0.0000 0.0097 | 5.79 | 6.365 | 11 |
| 38 | F 10 | −0.0088 −0.0152 0.0097 | 7.03 | 12.836 | 11 |
| 39 | F 10 | −0.0088 0.0152 0.0097 | 5.76 | 4.492 | 11 |
| 40 | F 16 | 0.0175 0.0000 0.0097 | 5.90 | 5.652 | 11 |
| 41 | F 16 | −0.0088 −0.0152 0.0097 | 7.25 | 14.851 | 9 |
| 42 | F 16 | −0.0088 0.0152 0.0097 | 5.50 | 4.090 | 9 |
| 43 | F 34 | 0.0175 0.0000 0.0097 | 5.57 | 3.885 | 9 |
| 44 | F 34 | −0.0088 −0.0152 0.0097 | 5.74 | 5.506 | 11 |
| 45 | F 34 | −0.0088 0.0152 0.0097 | 7.29 | 14.342 | 11 |
| 46 | Na 55 | 0.0175 0.0000 0.0097 | 5.43 | 3.412 | 9 |
| 47 | Na 55 | −0.0088 −0.0152 0.0097 | 5.33 | 2.526 | 11 |
| 48 | Na 55 | −0.0088 0.0152 0.0097 | 5.22 | 3.658 | 11 |
| 49 | Na 61 | 0.0175 0.0000 0.0097 | 5.46 | 5.297 | 11 |
| 50 | Na 61 | −0.0088 −0.0152 0.0097 | 5.57 | 4.614 | 9 |
| 51 | Na 61 | −0.0088 0.0152 0.0097 | 5.70 | 5.473 | 11 |
| 52 | Ti 73 | 0.0175 0.0000 0.0097 | 11.13 | 32.260 | 11 |
| 53 | Ti 76 | 0.0175 0.0000 0.0097 | 11.07 | 32.240 | 10 |
| 54 | Ti 79 | 0.0175 0.0000 0.0097 | 11.16 | 32.541 | 11 |

## The run that the report quotes

```
DAV:   5    -0.628270076834E+03    0.39582E-03   -0.57784E-03  1176   0.449E-01    0.561E-02
DAV:   6    -0.628269589264E+03    0.48757E-03   -0.13823E-03  1472   0.158E-01    0.297E-02
DAV:   7    -0.628269467853E+03    0.12141E-03   -0.92331E-05  1256   0.481E-02    0.162E-02
DAV:   8    -0.628269302706E+03    0.16515E-03   -0.24647E-05  1056   0.313E-02    0.556E-03
DAV:   9    -0.628269299850E+03    0.28560E-05   -0.59484E-06   592   0.163E-02    0.332E-03
DAV:  10    -0.628269295965E+03    0.38853E-05   -0.18996E-06   536   0.123E-02    0.126E-03
DAV:  11    -0.628269298239E+03   -0.22746E-05   -0.12439E-06   496   0.829E-03
   1 F= -.62826930E+03 E0= -.62826930E+03  d E =-.352147E-30
```

```
  FREE ENERGIE OF THE ION-ELECTRON SYSTEM (eV)
  ---------------------------------------------------
  free  energy   TOTEN  =      -628.26929824 eV

  energy  without entropy=     -628.26929824  energy(sigma->0) =     -628.26929824
 POSITION                                       TOTAL-FORCE (eV/Angst)
 -----------------------------------------------------------------------------------
     -1.37480     -5.93789     -8.58742        -0.008301     -0.001657     -0.003715
      3.17003      1.93400     -8.58742        -0.013505     -0.002239     -0.007796
      3.17003      1.93400     -3.57857         0.007330      0.009289      0.007286
      1.25700      0.87957    -11.08557         0.011334      0.000981     -0.003831
      1.25700      0.87957     -6.07671        -0.057627     -0.026947      0.009723
     -7.83267      0.87957     -6.07671         0.009988      0.002701      0.004208
     -3.13251     -3.22956     -8.57631         0.016053     -0.001662     -0.002956
      1.41233      4.64233     -8.57631         0.012088      0.000105     -0.005615
      5.95717     -3.22956     -8.57631         0.011033      0.000041     -0.004031
     -4.45496     -4.15956     -6.43913         0.007225     -0.012100      0.006535
      0.08987      3.71233     -6.43913        -0.000219     -0.011056      0.000511
      4.63471     -4.15956     -6.43913         0.005134     -0.009730      0.002944
     -5.77546     -3.54428     -8.57631         0.001833     -0.007769      0.001858
     -1.23063      4.32761     -8.57631        -0.007060     -0.009346     -0.002381
      3.31421     -3.54428     -8.57631        -0.011744     -0.007918     -0.006374
     -1.39023     -0.64881     -8.94984        -0.012460     -0.010600      0.017431
     -1.39023     -0.64881     -3.94099        -0.103566     -0.035325      0.032866
      7.69944     -0.64881     -8.94984        -0.011158     -0.011115      0.007927
      1.25700     -0.87957     -3.94099        -0.125017      0.072215     -0.106616
     -3.28783      6.99231     -8.94984         0.015763     -0.004442      0.009450
      1.25700     -0.87957     -8.94984         0.008513     -0.002659      0.005152
      0.13323     -1.52838     -6.07671        -0.037365     -0.038884     -0.046973
      4.67807      6.34351     -6.07671        -0.007906     -0.011385      0.001280
      0.13323     -1.52838    -11.08557        -0.004413     -0.011081     -0.003253
     -4.41160     -6.34351     -8.94984        -0.004226      0.014822      0.009128
      0.13323      1.52838     -8.94984        -0.008752      0.012501      0.009894
      0.13323      1.52838     -3.94099        -0.044989     -0.051552     -0.055858
     -5.91963     -1.93400     -6.43913        -0.002640     -0.002324      0.005759
     -1.37479      5.93789     -6.43913        -0.010673      0.001061      0.001831
      3.17004     -1.93400     -6.43913        -0.006491     -0.002906     -0.004256
      3.15460     -7.22308     -6.07671        -0.014084      0.010005     -0.007704
     -1.39023      0.64881    -11.08557        -0.006255      0.007633     -0.002416
     -1.39023      0.64881     -6.07671        -0.197204      0.081392     -0.143878
     -1.23063     -4.32761     -6.45024        -0.007233      0.009592      0.001147
      3.31421      3.54428     -6.45024        -0.007584      0.008936      0.001176
     -1.23063     -4.32761    -11.45910        -0.003743      0.007136      0.003223
     -4.72654     -1.09805     -8.57631         0.007805      0.004365      0.003715
     -0.18170      6.77384     -8.57631        -0.000486      0.013207     -0.006754
      4.36313     -1.09805     -8.57631        -0.003177      0.011504     -0.006742
      0.08987     -3.71233     -8.58742         0.004055      0.012900     -0.004359
      0.08987     -3.71233     -3.57857        -0.000215      0.006394     -0.004988
     -4.45497      4.15956     -8.58742         0.006439      0.009249     -0.001769
      4.36313      1.09805    -11.45910        -0.002341     -0.008974     -0.000165
      4.36313      1.09805     -6.45024         0.001324     -0.008137     -0.000345
     -4.72654      1.09805     -6.45024         0.006966     -0.013749      0.008917
      1.41233     -4.64233     -6.45024         0.005505      0.001781     -0.001806
     -3.13251      3.22956    -11.45910         0.011958      0.002626      0.004430
     -3.13251      3.22956     -6.45024         0.022468      0.000439      0.009076
     -3.25991      1.77834     -3.57857         0.014662     -0.016874     -0.014168
      5.82976      1.77834     -8.58742         0.009115     -0.010354     -0.006356
     -3.25991      1.77834     -8.58742         0.017416     -0.012904     -0.001651
     -3.25990     -1.77834     -6.43913         0.027766      0.023636      0.016180
      1.28493      6.09355     -6.43913         0.006042      0.009663      0.000291
      5.82977     -1.77834     -6.43913         0.010254      0.010096      0.004343
     -3.38000     -0.00000    -10.01770        -0.007604      0.006435     -0.009132
     -3.38000     -0.00000     -5.00885        -0.035914      0.003919      0.002196
      5.70967     -0.00000    -10.01770         0.000476      0.007676     -0.002495
     -2.85483     -4.94472    -10.01770         0.003765     -0.004772     -0.008213
      1.69000      2.92717    -10.01770         0.007355     -0.004409     -0.004588
      1.69000      2.92717     -5.00885         0.004089     -0.020679     -0.001225
     -6.43359      0.00000     -7.51328        -0.015381     -0.008622     -0.013441
      2.65608     -0.00000    -12.52213         0.006340     -0.002933      0.008935
      2.65608     -0.00000     -7.51328         0.007054     -0.000030      0.022105
      3.21679     -5.57165     -7.51328         0.008715      0.009164      0.011417
     -1.32804      2.30024    -12.52213        -0.003219      0.009557      0.007927
     -1.32804      2.30024     -7.51328         0.000261      0.028755     -0.006400
     -1.32804     -2.30024     -7.51328        -0.010113     -0.020418     -0.001851
      3.21679      5.57165     -7.51328         0.004944     -0.009929      0.015722
     -1.32804     -2.30024    -12.52213        -0.008361     -0.005892      0.007882
      1.69000     -2.92717    -10.01770        -0.004427     -0.002766     -0.004687
      1.69000     -2.92717     -5.00885        -0.003649      0.017113      0.008765
     -2.85483      4.94472    -10.01770        -0.008281     -0.002083     -0.009641
      0.00000     -5.24793     -7.51870        -0.003800      0.001947      0.005812
      4.54484      2.62396     -7.51870        -0.002715      0.000262      0.000557
     -4.54483      2.62396     -7.51870        -0.037545      0.001189     -0.026371
     -4.54484     -2.62396     -7.50786        -0.037459     -0.000169     -0.021274
     -0.00000      5.24793     -7.50786        -0.001705     -0.002720      0.010108
      4.54483     -2.62396     -7.50786        -0.003625     -0.000571      0.009368
     -0.01752      0.00000     -5.01850         0.584318     -0.000554      0.303243
      0.00000      0.00000     -0.00000         0.009330     -0.001207     -0.017030
     -0.00000      0.00000    -10.01770         0.009517      0.001150     -0.017211
 -----------------------------------------------------------------------------------
    total drift:                               -0.000181      0.000017      0.050311
```

## Frequencies at the wave vectors that the supercell holds, in THz

(−0.333, 0.333, 0.333): 1.61 1.65 1.67 1.90 1.91 1.92 2.13 2.22 2.33 2.60 2.64 2.78 3.03 3.18 3.21 3.68 3.71 3.95 4.21 4.36 4.50 4.64 4.90 4.96 5.14 5.15 5.26 5.53 5.93 6.00 6.14 6.20 6.20 6.50 6.53 6.66 6.77 6.93 7.09 7.21 7.27 7.35 7.57 7.59 8.04 8.48 8.51 8.58 8.70 8.82 8.88 9.00 9.05 9.07 9.49 9.56 9.99 10.10 10.24 10.30 10.44 11.09 11.27 14.41 14.50 14.55 14.75 14.77 14.84 16.90 17.10 17.24 17.38 17.48 17.55 18.12 18.13 18.46 19.17 19.20 19.36

Further known sources of error: the phonons' missing dipole–dipole term.
